# The insertion of one atom for S4: Y2V4Cu3O16

Its self-consistent runs, the preliminary ones and those for corrections included. Energies and band edges depend on the cutoff and k-points, and different programs and functionals share no zero
| Program | Functional | Cutoff (eV) | Cell | Å³/atom | k-points | Energy (eV) | Pressure (GPa) | Largest force (eV/Å) |
| --- | --- | --- | --- | --- | --- | --- | --- | --- |
| VASP | r2scan+rvv10 (spin) | 600 | Y2Cu3V4O16Li1 | 11.632 | 10 | −296.05096 | 0.354 | 1.1816 |
| VASP | r2scan+rvv10 (spin) | 600 | Y2Cu3V4O16Li1 | 11.632 | 10 | −296.03276 | 0.340 | 1.2014 |
| VASP | r2scan+rvv10 (spin) | 600 | Y2Cu3V4O16Li1 | 11.632 | 10 | −295.76796 | 0.446 | 1.0843 |
| VASP | r2scan+rvv10 (spin) | 600 | Y2Cu3V4O16Li1 | 11.535 | 10 | −296.16433 | 0.032 | 0.0379 |
| VASP | r2scan+rvv10 (spin) | 600 | Y2Cu3V4O16Li1 | 11.671 | 10 | −296.02478 | 0.522 | 1.5444 |
| VASP | r2scan+rvv10 (spin) | 600 | Y2Cu3V4O16Li1 | 11.671 | 10 | −296.02478 | 0.517 | 1.5444 |
| VASP | r2scan+rvv10 (spin) | 600 | Y2Cu3V4O16Li1 | 11.671 | 10 | −296.02478 | 0.512 | 1.5416 |
| VASP | r2scan+rvv10 (spin) | 600 | Y2Cu3V4O16Li1 | 11.458 | 10 | −296.23096 | 0.048 | 0.0125 |
| VASP | r2scan+rvv10 (spin) | 600 | Y2Cu3V4O16Li1 | 11.466 | 10 | −296.23067 | −0.024 | 0.0199 |
| VASP | r2scan+rvv10 (spin) | 600 | Y2Cu3V4O16Li1 | 11.466 | 10 | −296.23095 | 0.125 | 0.0240 |
| VASP | r2scan+rvv10 (spin) | 600 | Y2Cu3V4O16Li1 | 11.461 | 10 | −296.23090 | 0.108 | 0.0199 |
| VASP | r2scan+rvv10 (spin) | 600 | Y2Cu3V4O16Li1 | 11.475 | 10 | −296.23108 | 0.034 | 0.0191 |
| VASP | r2scan+rvv10 (spin) | 600 | Y2Cu3V4O16Li1 | 11.475 | 26 | −296.23093 | −0.066 | 0.0189 |
| VASP | r2scan+rvv10 (spin) | 600 | Y2Cu3V4O16 | 11.585 | 10 | −289.41832 | −0.003 | 0.0151 |
| VASP | r2scan+rvv10 (spin) | 600 | Y2Cu3V4O16 | 11.585 | 26 | −289.41822 | 0.014 | 0.0148 |
| VASP | r2scan+rvv10 (spin) | 600 | Y2Cu3V4O16 | 11.587 | 10 | −289.41836 | 0.004 | 0.0230 |
| VASP | r2scan+rvv10 (spin) | 600 | Y2Cu3V4O16 | 11.587 | 26 | −289.41835 | 0.003 | 0.0224 |
